# An interface by DFT for F1-1: Sr3Y13Al4

Its self-consistent runs, the preliminary ones and those for corrections included. Energies and band edges depend on the cutoff and k-points, and different programs and functionals share no zero
| Program | Functional | Cutoff (eV) | Cell | Å³/atom | k-points | Energy (eV) | Pressure (GPa) | Largest force (eV/Å) |
| --- | --- | --- | --- | --- | --- | --- | --- | --- |
| Our DFT code | r2scan | 500 | Sr3Y13Al4 | 31.750 | 9 | −63006.19259 | 0.423 | 0.0670 |
| Our DFT code | r2scan | 500 | Sr3Y13Al4 | 32.100 | 22 | −63006.25123 | 0.000 | 0.0013 |
| Our DFT code | r2scan | 500 | Sr3Y13Al4 | 32.100 | 48 | −63006.25823 | −0.005 | 0.0143 |
| Our DFT code | r2scan | 500 | Al1 | 16.241 | 29 | −540.40094 | −1.466 | 0.0000 |
| Our DFT code | r2scan | 500 | Al1 | 15.899 | 172 | −540.41248 | 0.001 | 0.0000 |
| Our DFT code | r2scan | 500 | Al1 | 15.913 | 364 | −540.41011 | 0.000 | 0.0000 |
| Our DFT code | r2scan | 500 | Sr6Y26Al8 | 50.559 | 12 | −126009.83058 | −0.063 | 0.3699 |
| Our DFT code | r2scan | 500 | Sr6Y26Al8 | 50.559 | 24 | −126009.82655 | −0.065 | 0.3624 |
| Our DFT code | r2scan | 500 | Sr6Y26Al8 | 32.100 | 64 | −126012.51920 | −0.001 | 0.0107 |
| Our DFT code | r2scan | 500 | Sr6Y26Al8 | 50.559 | 12 | −126009.94701 | −0.197 | 0.0040 |
| Our DFT code | r2scan | 500 | Al6 | 31.754 | 28 | −3241.40263 | −0.643 | 0.0028 |
| Our DFT code | r2scan | 500 | Al6 | 31.754 | 66 | −3241.39719 | −0.659 | 0.1740 |
| Our DFT code | r2scan | 500 | Al1 | 15.913 | 3471 | −540.41080 | 0.033 | 0.0000 |
| Our DFT code | r2scan | 500 | Al6 | 31.833 | 49 | −3241.31031 | −0.816 | 0.0187 |
| Our DFT code | r2scan | 500 | Sr6Y26Al44 | 33.435 | 10 | −145461.63068 | −0.381 | 0.1538 |
| Our DFT code | r2scan | 500 | Sr6Y26Al44 | 33.435 | 21 | −145461.65687 | −0.377 | 0.1550 |
| Our DFT code | r2scan | 500 | Sr6Y26Al8 | 63.526 | 21 | −126009.93891 | −0.160 | 0.0176 |
| Our DFT code | r2scan | 500 | Sr6Y26Al8 | 63.526 | 10 | −126009.90721 | −0.163 | 0.0152 |
| Our DFT code | r2scan | 500 | Sr6Y26Al8 | 63.526 | 10 | −126009.90726 | −0.164 | 0.0108 |
| Our DFT code | r2scan | 500 | Al36 | 70.584 | 21 | −19447.80947 | −0.359 | 0.1102 |
